# Phonons of Na3TaO4 in DFT: Na15TaVSbO15

Calculated with VASP (r²SCAN+rVV10) and phonopy.

## The displacements

| Run | Atom | Displacement (Å) | Energy above the undisplaced cell (meV) | Restoring force over displacement (eV/Å²) | Electronic steps |
| --- | --- | --- | --- | --- | --- |
| 1 | O 1 | −0.0172 0.0000 −0.0101 | 2.41 | 13.333 | 10 |
| 2 | O 1 | −0.0133 −0.0115 0.0096 | 1.69 | 9.402 | 10 |
| 3 | O 1 | −0.0133 0.0115 0.0096 | 2.40 | 11.944 | 10 |
| 4 | O 13 | −0.0172 0.0000 −0.0101 | 2.25 | 11.722 | 11 |
| 5 | O 13 | −0.0133 −0.0115 0.0096 | 2.69 | 13.838 | 10 |
| 6 | O 13 | −0.0133 0.0115 0.0096 | 3.44 | 17.663 | 10 |
| 7 | O 25 | −0.0133 −0.0115 0.0096 | 4.14 | 21.096 | 10 |
| 8 | O 25 | −0.0172 0.0000 −0.0101 | 1.35 | 8.639 | 10 |
| 9 | O 31 | −0.0172 0.0000 −0.0101 | 3.25 | 16.684 | 10 |
| 10 | O 31 | −0.0133 −0.0115 0.0096 | 1.49 | 8.857 | 10 |
| 11 | O 31 | −0.0133 0.0115 0.0096 | 1.97 | 11.716 | 10 |
| 12 | O 40 | −0.0133 −0.0115 0.0096 | 2.38 | 12.120 | 10 |
| 13 | O 40 | −0.0172 0.0000 −0.0101 | 1.92 | 11.100 | 10 |
| 14 | Na 49 | −0.0172 0.0000 −0.0101 | 0.97 | 5.604 | 10 |
| 15 | Na 49 | −0.0133 −0.0115 0.0096 | 1.14 | 6.562 | 11 |
| 16 | Na 49 | −0.0133 0.0115 0.0096 | 0.63 | 4.573 | 10 |
| 17 | Na 52 | −0.0133 −0.0115 0.0096 | 1.06 | 5.783 | 10 |
| 18 | Na 52 | −0.0172 0.0000 −0.0101 | 0.40 | 2.745 | 10 |
| 19 | Na 58 | −0.0133 −0.0115 0.0096 | 0.67 | 4.290 | 10 |
| 20 | Na 58 | −0.0172 0.0000 −0.0101 | 0.86 | 5.132 | 10 |
| 21 | Na 61 | −0.0172 0.0000 −0.0101 | 0.77 | 4.056 | 10 |
| 22 | Na 61 | −0.0133 −0.0115 0.0096 | 0.65 | 4.428 | 11 |
| 23 | Na 61 | −0.0133 0.0115 0.0096 | 0.63 | 4.048 | 10 |
| 24 | Na 73 | −0.0133 −0.0115 0.0096 | 0.96 | 5.767 | 10 |
| 25 | Na 73 | −0.0172 0.0000 −0.0101 | 0.92 | 5.423 | 10 |
| 26 | Na 82 | −0.0133 −0.0115 0.0096 | 0.29 | 2.345 | 10 |
| 27 | Na 82 | −0.0172 0.0000 −0.0101 | 1.15 | 7.651 | 10 |
| 28 | Ta 85 | −0.0133 −0.0115 0.0096 | 7.47 | 38.748 | 10 |
| 29 | Ta 85 | −0.0172 0.0000 −0.0101 | 6.74 | 37.056 | 10 |
| 30 | Ta 91 | −0.0133 −0.0115 0.0096 | 6.95 | 34.866 | 10 |
| 31 | Ta 91 | −0.0172 0.0000 −0.0101 | 7.44 | 37.895 | 10 |
| 32 | O 1 | 0.0172 0.0000 0.0101 | 2.68 | 13.570 | 10 |
| 33 | O 1 | 0.0133 0.0115 −0.0096 | 1.77 | 9.315 | 10 |
| 34 | O 1 | 0.0133 −0.0115 −0.0096 | 2.09 | 11.950 | 10 |
| 35 | O 13 | 0.0172 0.0000 0.0101 | 2.19 | 11.921 | 10 |
| 36 | O 13 | 0.0133 0.0115 −0.0096 | 2.46 | 13.372 | 12 |
| 37 | O 13 | 0.0133 −0.0115 −0.0096 | 3.14 | 16.665 | 10 |
| 38 | O 25 | 0.0133 0.0115 −0.0096 | 3.76 | 19.865 | 10 |
| 39 | O 25 | 0.0172 0.0000 0.0101 | 1.60 | 8.807 | 10 |
| 40 | O 31 | 0.0172 0.0000 0.0101 | 3.06 | 16.260 | 10 |
| 41 | O 31 | 0.0133 0.0115 −0.0096 | 1.79 | 8.989 | 10 |
| 42 | O 31 | 0.0133 −0.0115 −0.0096 | 2.40 | 11.590 | 10 |
| 43 | O 40 | 0.0133 0.0115 −0.0096 | 2.25 | 12.453 | 10 |
| 44 | O 40 | 0.0172 0.0000 0.0101 | 1.97 | 11.008 | 10 |
| 45 | Na 52 | 0.0133 0.0115 −0.0096 | 1.00 | 5.627 | 10 |
| 46 | Na 61 | 0.0172 0.0000 0.0101 | 0.68 | 4.671 | 10 |
| 47 | Na 61 | 0.0133 0.0115 −0.0096 | 0.80 | 4.157 | 10 |
| 48 | Na 61 | 0.0133 −0.0115 −0.0096 | 0.77 | 3.897 | 10 |
| 49 | Na 73 | 0.0133 0.0115 −0.0096 | 0.81 | 4.649 | 10 |
| 50 | Ta 85 | 0.0133 0.0115 −0.0096 | 7.50 | 37.615 | 10 |
| 51 | Ta 85 | 0.0172 0.0000 0.0101 | 7.45 | 36.631 | 10 |
| 52 | Ta 91 | 0.0133 0.0115 −0.0096 | 6.61 | 34.395 | 11 |
| 53 | Na 49 | 0.0172 0.0000 0.0101 | 0.97 | 5.611 | 10 |
| 54 | Na 49 | 0.0133 0.0115 −0.0096 | 1.14 | 6.551 | 10 |
| 55 | Na 49 | 0.0133 −0.0115 −0.0096 | 0.63 | 4.574 | 10 |
| 56 | Na 52 | 0.0172 0.0000 0.0101 | 0.40 | 2.746 | 10 |
| 57 | Na 58 | 0.0133 0.0115 −0.0096 | 0.67 | 4.285 | 10 |
| 58 | Na 58 | 0.0172 0.0000 0.0101 | 0.86 | 5.127 | 10 |
| 59 | Na 73 | 0.0172 0.0000 0.0101 | 0.92 | 5.428 | 10 |
| 60 | Na 82 | 0.0133 0.0115 −0.0096 | 0.29 | 2.342 | 10 |
| 61 | Na 82 | 0.0172 0.0000 0.0101 | 1.15 | 7.648 | 10 |
| 62 | Ta 91 | 0.0172 0.0000 0.0101 | 7.43 | 37.918 | 10 |

## The run that the report quotes

```
DAV:   4    -0.125030756106E+04    0.13789E-01   -0.61626E-02  1336   0.938E-01    0.103E+00
DAV:   5    -0.125030555535E+04    0.20057E-02   -0.11795E-02  1408   0.397E-01    0.304E-01
DAV:   6    -0.125030578847E+04   -0.23312E-03   -0.16793E-03  1336   0.175E-01    0.968E-02
DAV:   7    -0.125030578435E+04    0.41260E-05   -0.23899E-04  1264   0.682E-02    0.930E-02
DAV:   8    -0.125030580564E+04   -0.21293E-04   -0.56063E-05  1272   0.271E-02    0.254E-02
DAV:   9    -0.125030579775E+04    0.78892E-05   -0.66307E-06   664   0.140E-02    0.208E-02
DAV:  10    -0.125030579753E+04    0.22024E-06   -0.10556E-05   816   0.106E-02
   1 F= -.12503058E+04 E0= -.12503058E+04  d E =-.551144E-17
```

```
  FREE ENERGIE OF THE ION-ELECTRON SYSTEM (eV)
  ---------------------------------------------------
  free  energy   TOTEN  =     -1250.30579753 eV

  energy  without entropy=    -1250.30579753  energy(sigma->0) =    -1250.30579753
 POSITION                                       TOTAL-FORCE (eV/Angst)
 -----------------------------------------------------------------------------------
    -10.88502      5.03650      4.10906        -0.127893     -0.143059     -0.146002
    -14.50442     -1.40339     -1.25627         0.000982     -0.002274     -0.009114
    -16.39956     -1.40339      4.10334         0.001423     -0.001707     -0.000111
    -13.06828      5.03650      1.22767         0.013245     -0.009757      0.019165
     -7.55374     -1.40339      1.23339         0.005704     -0.003222      0.002608
     -9.44888     -1.40339      6.59300        -0.003972      0.001348      0.001102
    -13.06828     -5.03650      1.22767         0.013245      0.009757      0.019165
     -7.55374      1.40339      1.23339         0.005704      0.003222      0.002608
     -9.44888      1.40339      6.59300        -0.003972     -0.001348      0.001102
    -10.88502     -5.03650      4.10906        -0.127893      0.143059     -0.146002
    -14.50442      1.40339     -1.25627         0.000982      0.002274     -0.009114
    -16.39956      1.40339      4.10334         0.001423      0.001707     -0.000111
     -9.33349      1.43283     -1.03563         0.007845     -0.001835      0.008220
    -11.22863      1.43283      4.32398        -0.000046      0.006367     -0.004193
    -14.84803     -5.00706     -1.04135         0.026344     -0.002657     -0.008332
    -14.61980      1.43283      6.37236        -0.001352      0.001294     -0.004219
     -9.10527     -5.00706      6.37808        -0.022934     -0.000981     -0.039403
    -12.72466      1.43283      1.01275        -0.001548      0.000780      0.003323
    -14.61980     -1.43283      6.37236        -0.001352     -0.001294     -0.004219
     -9.10527      5.00706      6.37808        -0.022934      0.000981     -0.039403
    -12.72466     -1.43283      1.01275        -0.001548     -0.000780      0.003323
     -9.33349     -1.43283     -1.03563         0.007845      0.001835      0.008220
    -11.22863     -1.43283      4.32398        -0.000046     -0.006367     -0.004193
    -14.84803      5.00706     -1.04135         0.026344      0.002657     -0.008332
     -6.80548     -0.00000     -1.13366         0.022449     -0.000000     -0.009323
     -8.70062     -0.00000      4.22595        -0.003659     -0.000000     -0.008497
    -19.72970     -0.00000      4.21451         0.004379     -0.000000     -0.007986
    -17.14782     -0.00000      6.47039        -0.008969     -0.000000      0.020179
     -4.22360      0.00000      1.12222        -0.132360     -0.000000      0.030842
    -15.25268      0.00000      1.11078         0.004337     -0.000000      0.006230
    -10.30335      2.95626      1.20770        -0.003413      0.007812      0.016431
    -12.19849      2.95626      6.56731        -0.004075      0.008615      0.002416
    -15.81789     -3.48363      1.20198         0.010188      0.015714      0.018412
    -13.64995      2.95626      4.12902         0.009293      0.008833     -0.009009
     -8.13541     -3.48363      4.13474        -0.006728      0.019787     -0.029854
    -11.75481      2.95626     -1.23058         0.005460     -0.001079     -0.001024
    -13.64995     -2.95626      4.12902         0.009293     -0.008833     -0.009009
     -8.13541      3.48363      4.13474        -0.006728     -0.019787     -0.029854
    -11.75481     -2.95626     -1.23058         0.005460      0.001079     -0.001024
     -8.27575     -0.00000     -4.30853         0.030127     -0.000000     -0.005258
    -10.17089     -0.00000      1.05108         0.007643     -0.000000     -0.005201
    -12.06603      0.00000      6.41069         0.000880     -0.000000     -0.011436
    -15.67755      0.00000      9.64525        -0.056815      0.000000     -0.005506
    -11.88726      0.00000     -1.07396        -0.005420     -0.000000      0.012429
    -13.78240      0.00000      4.28565        -0.003190     -0.000000      0.007606
    -10.30335     -2.95626      1.20770        -0.003413     -0.007812      0.016431
    -12.19849     -2.95626      6.56731        -0.004075     -0.008615      0.002416
    -15.81789      3.48363      1.20198         0.010188     -0.015714      0.018412
    -13.78635     -3.21994     -0.01430        -0.003325     -0.001675     -0.000300
     -8.27181      3.21994     -0.00858        -0.001353      0.000287     -0.000713
    -10.16695      3.21994      5.35103         0.015232     -0.002783      0.011354
    -11.97665      3.37039      2.66836        -0.006273     -0.013750     -0.009435
     -6.46211     -3.06950      2.67408        -0.001843     -0.006370      0.004711
    -17.49119     -3.06950      2.66264        -0.001082     -0.010007     -0.007013
    -11.97665     -3.37039      2.66836        -0.006273      0.013750     -0.009435
     -6.46211      3.06950      2.67408        -0.001843      0.006370      0.004711
    -17.49119      3.06950      2.66264        -0.001082      0.010007     -0.007013
    -10.08151      0.00000     -2.69124        -0.010347     -0.000000     -0.025654
    -11.97665      0.00000      2.66836        -0.000274     -0.000000     -0.001156
    -13.87179     -0.00000      8.02797        -0.003206     -0.000000      0.007849
    -14.79519     -4.78737      2.78060        -0.006634      0.000749      0.005124
     -9.28065      1.65252      2.78632         0.003137     -0.000345      0.013328
    -20.30972      1.65252      2.77488         0.000286     -0.000388      0.013905
     -9.15811     -4.78737      2.55613         0.017725      0.002070     -0.013701
     -3.64357      1.65252      2.56185         0.014045      0.000106     -0.012945
    -14.67265      1.65252      2.55041        -0.002886      0.001574     -0.014741
     -9.15811      4.78737      2.55613         0.017725     -0.002070     -0.013701
     -3.64357     -1.65252      2.56185         0.014045     -0.000106     -0.012945
    -14.67265     -1.65252      2.55041        -0.002886     -0.001574     -0.014741
    -14.79519      4.78737      2.78060        -0.006634     -0.000749      0.005124
     -9.28065     -1.65252      2.78632         0.003137      0.000345      0.013328
    -20.30972     -1.65252      2.77488         0.000286      0.000388      0.013905
    -18.43876      1.59443      5.34245        -0.001570     -0.003449     -0.003968
     -5.51454      1.59443     -0.00572        -0.032330      0.017897      0.008964
     -7.40968      1.59443      5.35389        -0.000431     -0.000043      0.000967
    -13.78635      3.21994     -0.01430        -0.003325      0.001675     -0.000300
     -8.27181     -3.21994     -0.00858        -0.001353     -0.000287     -0.000713
    -10.16695     -3.21994      5.35103         0.015232      0.002783      0.011354
     -5.51454     -1.59443     -0.00572        -0.032330     -0.017897      0.008964
     -7.40968     -1.59443      5.35389        -0.000431      0.000043      0.000967
    -18.43876     -1.59443      5.34245        -0.001570      0.003449     -0.003968
     -4.56697      0.00000     -2.68552        -0.028622     -0.000000     -0.047788
     -6.46211      0.00000      2.67408        -0.005196     -0.000000      0.005980
    -17.49119     -0.00000      2.66264        -0.000660     -0.000000     -0.000900
     -2.84255      0.00000     -0.15351         0.634152     -0.000000      0.349415
    -13.85439     -0.00000     -0.15481        -0.014235     -0.000000     -0.009253
    -15.74953     -0.00000      5.20480        -0.007642     -0.000000     -0.019691
    -21.12799      0.00000      5.48010        -0.022076     -0.000000     -0.005276
     -8.20377     -0.00000      0.13193        -0.010783     -0.000000      0.012351
    -10.09891      0.00000      5.49154         0.025371     -0.000000      0.022359
    -12.92422      1.71608      5.34817        -0.002987     -0.001052      0.006668
     -7.40968     -4.72381      5.35389        -0.101453     -0.052475      0.035038
    -11.02908      1.71608     -0.01144        -0.004723      0.008258     -0.013817
    -11.02908     -1.71608     -0.01144        -0.004723     -0.008258     -0.013817
    -12.92422     -1.71608      5.34817        -0.002987      0.001052      0.006668
     -7.40968      4.72381      5.35389        -0.101453      0.052475      0.035038
 -----------------------------------------------------------------------------------
    total drift:                               -0.000105     -0.000000     -0.000647
```

## Frequencies at the wave vectors that the supercell holds, in THz

(0.333, 0.333, 0.333): 1.65 2.41 2.48 2.64 2.68 2.83 2.97 3.10 3.41 3.73 3.82 4.00 4.20 4.23 4.34 4.49 4.57 4.66 4.75 5.03 5.17 5.29 5.43 5.49 5.64 5.79 6.07 6.15 6.33 6.50 6.51 6.78 6.81 6.85 6.94 7.31 7.41 7.44 7.57 7.68 7.87 8.22 8.34 8.46 8.56 8.60 8.85 8.94 9.13 9.23 9.29 9.48 9.66 9.69 9.78 9.80 9.94 10.17 10.57 10.66 10.96 11.02 11.17 11.19 11.32 11.37 11.72 11.82 12.26 12.35 12.59 12.84 12.89 13.29 13.41 13.50 14.00 14.09 14.14 14.58 15.32 15.44 15.74 16.76 18.04 18.31 19.10 19.65 19.73 20.61 21.20 21.76 22.77 22.87 23.06 23.68

Further known sources of error: the phonons' missing dipole–dipole term.
